# Phonons of S522 in DFT: ErAs3O9

Calculated with VASP (r²SCAN+rVV10) and phonopy.

## The displacements

| Run | Atom | Displacement (Å) | Energy above the undisplaced cell (meV) | Restoring force over displacement (eV/Å²) | Electronic steps |
| --- | --- | --- | --- | --- | --- |
| 1 | O 1 | 0.0100 −0.0173 0.0000 | 4.24 | 17.064 | 12 |
| 2 | O 1 | 0.0000 0.0000 0.0200 | 3.02 | 12.095 | 12 |
| 3 | O 4 | 0.0100 −0.0173 0.0000 | 4.36 | 17.232 | 12 |
| 4 | O 4 | 0.0000 0.0000 0.0200 | 1.43 | 10.251 | 12 |
| 5 | O 19 | 0.0100 −0.0173 0.0000 | 1.98 | 11.021 | 12 |
| 6 | O 19 | 0.0100 0.0173 −0.0000 | 3.85 | 13.700 | 12 |
| 7 | O 19 | 0.0000 0.0000 0.0200 | 7.28 | 35.452 | 12 |
| 8 | O 28 | 0.0100 −0.0173 0.0000 | 4.36 | 19.795 | 12 |
| 9 | O 28 | 0.0000 0.0000 0.0200 | 2.31 | 13.886 | 12 |
| 10 | O 46 | 0.0100 −0.0173 0.0000 | 3.03 | 15.138 | 12 |
| 11 | O 46 | 0.0000 0.0000 0.0200 | 2.76 | 9.263 | 12 |
| 12 | As 55 | 0.0100 −0.0173 0.0000 | 6.29 | 32.978 | 12 |
| 13 | As 55 | 0.0100 0.0173 −0.0000 | 7.28 | 36.194 | 12 |
| 14 | As 55 | 0.0000 0.0000 0.0200 | 7.61 | 37.947 | 12 |
| 15 | Er 73 | 0.0069 −0.0119 0.0146 | 1.27 | 7.451 | 12 |
| 16 | Er 76 | 0.0069 −0.0119 0.0146 | 1.88 | 8.214 | 14 |
| 17 | O 1 | −0.0100 0.0173 −0.0000 | 2.94 | 18.028 | 12 |
| 18 | O 1 | 0.0000 −0.0000 −0.0200 | 1.94 | 12.282 | 12 |
| 19 | O 4 | −0.0100 0.0173 −0.0000 | 2.68 | 17.005 | 12 |
| 20 | O 4 | 0.0000 −0.0000 −0.0200 | 2.76 | 10.327 | 12 |
| 21 | O 19 | −0.0100 0.0173 −0.0000 | 2.67 | 11.388 | 12 |
| 22 | O 19 | −0.0100 −0.0173 0.0000 | 1.73 | 13.253 | 12 |
| 23 | O 19 | 0.0000 −0.0000 −0.0200 | 7.07 | 35.469 | 12 |
| 24 | O 28 | −0.0100 0.0173 −0.0000 | 3.98 | 21.042 | 12 |
| 25 | O 28 | 0.0000 −0.0000 −0.0200 | 3.15 | 13.628 | 12 |
| 26 | O 46 | −0.0100 0.0173 −0.0000 | 3.28 | 15.553 | 12 |
| 27 | O 46 | 0.0000 −0.0000 −0.0200 | 0.97 | 9.077 | 12 |
| 28 | As 55 | −0.0100 0.0173 −0.0000 | 7.12 | 33.353 | 12 |
| 29 | As 55 | −0.0100 −0.0173 0.0000 | 7.30 | 35.952 | 14 |
| 30 | As 55 | 0.0000 −0.0000 −0.0200 | 7.89 | 38.545 | 12 |
| 31 | Er 73 | −0.0069 0.0119 −0.0146 | 1.89 | 7.411 | 12 |
| 32 | Er 76 | −0.0069 0.0119 −0.0146 | 1.69 | 8.363 | 14 |

## The run that the report quotes

```
DAV:   6    -0.912119433369E+03    0.28598E-03   -0.64133E-03  1296   0.134E+00    0.532E-02
DAV:   7    -0.912119936010E+03   -0.50264E-03   -0.47138E-03  1440   0.396E-01    0.533E-02
DAV:   8    -0.912120037750E+03   -0.10174E-03   -0.10137E-03  1328   0.232E-01    0.312E-02
DAV:   9    -0.912120085177E+03   -0.47426E-04   -0.24672E-04  1088   0.245E-01    0.985E-03
DAV:  10    -0.912120130352E+03   -0.45175E-04   -0.33696E-04  1360   0.791E-02    0.782E-03
DAV:  11    -0.912120141488E+03   -0.11136E-04   -0.12037E-04   936   0.467E-02    0.549E-03
DAV:  12    -0.912120140275E+03    0.12130E-05   -0.90197E-06   744   0.366E-02
   1 F= -.91212014E+03 E0= -.91212014E+03  d E =-.458293E-13
```

```
  FREE ENERGIE OF THE ION-ELECTRON SYSTEM (eV)
  ---------------------------------------------------
  free  energy   TOTEN  =      -912.12014028 eV

  energy  without entropy=     -912.12014028  energy(sigma->0) =     -912.12014028
 POSITION                                       TOTAL-FORCE (eV/Angst)
 -----------------------------------------------------------------------------------
      3.44590     -1.98949      5.13325        -0.044397      0.034870     -0.093635
      8.18474      0.74648      8.48826        -0.035415      0.021750     -0.021844
      3.44590      3.48244      1.77824        -0.030863      0.022939     -0.021071
      6.75561      1.57158      4.27490        -0.045621      0.014863      0.027650
      6.75561     -3.90035      7.62990        -0.046260      0.023274      0.033790
      2.01678     -1.16439      0.91989        -0.045510      0.003701      0.055636
      2.72206      1.57158      4.27490         0.044169      0.024245      0.028388
      2.72206     -3.90035      7.62990         0.059671     -0.002822      0.049095
      7.46089     -1.16439      0.91989         0.049659      0.021607      0.035535
      4.73884      5.06474      4.27490        -0.021234     -0.079037     -0.033727
      4.73884     -0.40719      7.62990         0.005102     -0.047761      0.033743
      4.73884     -5.87913      0.91989        -0.001729     -0.048839      0.034540
      6.03177     -1.98949      5.13325         0.038058      0.018944     -0.032994
      1.29293      0.74648      8.48826         0.034191      0.024526     -0.021355
      6.03177      3.48244      1.77824         0.037689      0.048006     -0.005752
      4.73884     -4.22892      5.13325         0.005960     -0.042257     -0.032916
      4.73884      6.71495      8.48826        -0.020840     -0.031578      0.000339
      4.73884      1.24302      1.77824         0.000267     -0.038835     -0.020281
      3.51758      6.04211      6.44151        -0.052434     -0.041293     -0.021615
      3.51758      0.57017      9.79652        -0.034534     -0.036854      0.008346
      3.51758     -4.90177      3.08650        -0.037992     -0.021242     -0.021010
      8.21266      2.14054      6.44151        -0.016052      0.049070     -0.009452
      3.47383      4.87650      9.79652        -0.016402      0.048845      0.015639
      3.47383     -0.59543      3.08650        -0.024530      0.034614     -0.019309
      2.48626      0.02526      6.44151         0.053899      0.003288     -0.019969
      7.22510      2.76123      9.79652         0.048110     -0.009928      0.015037
      7.22510     -2.71071      3.08650         0.050106     -0.011616     -0.006458
      4.73884     -6.66401      4.48985         0.001050      0.008478      0.020505
      4.73884      4.27986      7.84486        -0.022527     -0.010381      0.050018
      4.73884     -1.19208      1.13484        -0.004212      0.002973      0.029165
      1.33705     -0.77195      4.48985        -0.004594      0.010509     -0.034691
      6.07588      1.96402      7.84486         0.005333     -0.007761      0.030884
      6.07588     -3.50791      1.13484         0.002743     -0.001972      0.029790
      6.99141      0.02526      6.44151        -0.050154     -0.011335     -0.008735
      2.25257      2.76123      9.79652        -0.048077     -0.010875      0.004746
      2.25257     -2.71071      3.08650         0.015353     -0.025292     -0.215224
      1.26501      2.14054      6.44151         0.016944      0.052091     -0.010838
      6.00384      4.87650      9.79652         0.015917      0.047741      0.019012
      6.00384     -0.59543      3.08650         0.013049      0.044891     -0.010261
      8.14062     -0.77195      4.48985        -0.002280     -0.009029      0.019654
      3.40179      1.96402      7.84486        -0.005850     -0.003701      0.030815
      3.40179     -3.50791      1.13484        -0.021131      0.016353      0.047425
      5.96009      6.04211      6.44151         0.079953     -0.065023     -0.185125
      5.96009      0.57017      9.79652         0.034212     -0.037947      0.004610
      5.96009     -4.90177      3.08650         0.033707     -0.035330     -0.007711
      7.54981      1.11305      1.69379         0.007212     -0.001281     -0.039364
      2.81097      3.84902      5.04880         0.019733      0.004253     -0.047052
      2.81097     -1.62292      8.40380         0.026489      0.013392     -0.019374
      1.92786      1.11305      1.69379        -0.006574     -0.008947     -0.039399
      6.66670      3.84902      5.04880        -0.001445      0.014151     -0.095375
      6.66670     -1.62292      8.40380        -0.007812     -0.003090     -0.039226
      4.73884      5.98180      1.69379         0.029723      0.008434     -0.022791
      4.73884      0.50986      5.04880         0.002363      0.012667     -0.047403
      4.73884     -4.96207      8.40380         0.006402      0.004423     -0.038663
      1.66182     -2.56845      4.74294        -0.057335      0.048211      0.777944
      6.40065      0.16752      8.11795         0.019575     -0.012934     -0.001191
      6.40065     -5.30442      1.40793         0.022615     -0.010462     -0.001168
      6.13227     -5.48451      4.76294        -0.009565      0.022126      0.017659
      6.13227      5.45937      8.11795        -0.003491      0.060740     -0.151487
      6.13227     -0.01257      1.40793        -0.002186      0.027005      0.003747
      6.42242     -0.15495      4.76294        -0.023084     -0.009067      0.017650
      1.68359      2.58102      8.11795        -0.022958     -0.012568      0.003668
      1.68359     -2.89092      1.40793        -0.049872     -0.035037     -0.153984
      3.05525     -0.15495      4.76294         0.040682     -0.031800      0.069549
      7.79409      2.58102      8.11795         0.018081      0.008784     -0.011201
      7.79409     -2.89092      1.40793         0.002148     -0.023618     -0.011140
      7.81586     -2.56845      4.76294        -0.045092      0.008788      0.047253
      3.07702      0.16752      8.11795        -0.030560     -0.036262     -0.008927
      3.07702     -5.30442      1.40793        -0.009987     -0.036244     -0.008930
      3.34540     -5.48451      4.76294        -0.017504      0.028267      0.035029
      3.34540      5.45937      8.11795         0.028094      0.025551     -0.009071
      3.34540     -0.01257      1.40793         0.015212      0.044279     -0.009082
      0.00000      0.00000      0.41650        -0.005216      0.004137      0.007743
      4.73884      2.73597      3.77151        -0.002202     -0.021486      0.040350
      4.73884     -2.73597      7.12652        -0.025554      0.001117      0.023360
      0.00000      0.00000      6.36757         0.023371     -0.046776     -0.008808
      4.73884      2.73597      9.72258        -0.003568      0.003053     -0.040339
      4.73884     -2.73597      3.01256         0.049798      0.003323     -0.010367
 -----------------------------------------------------------------------------------
    total drift:                                0.002447      0.001706     -0.095975
```

## Frequencies at the wave vectors that the supercell holds, in THz

(0.333, 0.333, 0.333): 2.50 2.50 2.50 2.91 2.91 3.04 3.85 3.85 4.20 4.69 4.69 5.38 6.76 6.76 7.03 7.03 7.75 7.77 7.93 7.93 8.93 8.93 8.97 9.25 9.31 9.75 9.75 10.27 10.27 10.46 11.24 11.24 11.41 11.41 11.49 11.54 12.19 12.19 12.45 13.21 13.63 13.63 13.71 13.89 13.89 14.78 14.78 15.00 15.43 15.43 15.92 15.99 15.99 16.32 16.32 16.69 17.63 17.63 17.88 18.28 18.28 18.70 18.71 19.52 19.52 20.21 20.72 20.72 21.00 22.43 23.72 23.72 24.50 24.50 25.38 25.87 25.87 26.81
